# A search for the first reaction for F1-1: BaReMo5

Its self-consistent runs, the preliminary ones and those for corrections included. Energies and band edges depend on the cutoff and k-points, and different programs and functionals share no zero
| Program | Functional | Cutoff (eV) | Cell | Å³/atom | k-points | Energy (eV) | Pressure (GPa) | Largest force (eV/Å) |
| --- | --- | --- | --- | --- | --- | --- | --- | --- |
| VASP | r2scan+rvv10 (spin) | 500 | Re24Mo5 | 15.180 | 4 | −1426.47902 |  | 0.2404 |
| VASP | r2scan+rvv10 | 600 | Re24Mo5 | 15.059 | 4 | −1426.83970 | 0.002 | 0.0057 |
| VASP | r2scan+rvv10 (spin) | 500 | Re24Mo5 | 15.059 | 8 | −1426.44969 |  | 0.0378 |
| VASP | r2scan+rvv10 | 500 | Re24Mo5 | 15.059 | 8 | −1426.44972 |  | 0.0390 |
| VASP | r2scan+rvv10 | 600 | Re24Mo5 | 15.059 | 10 | −1426.73277 | −0.006 | 0.0755 |
| VASP | r2scan+rvv10 | 600 | C1O2 | 650.000 | 1 | −25.19197 | −0.000 | 0.0070 |
| VASP | r2scan+rvv10 | 600 | C1O2 | 650.000 | 1 | −25.19197 | −0.000 | 0.0072 |
| VASP | r2scan+rvv10 (spin) | 500 | C4O8 | 17.268 | 4 | −101.83379 |  | 0.3835 |
| VASP | r2scan+rvv10 | 600 | C4O8 | 13.412 | 4 | −102.13509 | −0.075 | 0.0238 |
| VASP | r2scan+rvv10 | 600 | C4O8 | 13.446 | 4 | −102.13466 | −0.008 | 0.0006 |
| VASP | r2scan+rvv10 | 600 | C4O8 | 13.446 | 15 | −102.13500 | −0.185 | 0.0004 |
| VASP | r2scan+rvv10 (spin) | 500 | C4O8 | 14.733 | 6 | −102.00402 |  | 0.3249 |
| VASP | r2scan+rvv10 | 600 | C4O8 | 13.441 | 4 | −102.13432 | −0.038 | 0.0099 |
| VASP | r2scan+rvv10 | 600 | C4O8 | 13.441 | 15 | −102.13514 | −0.208 | 0.0097 |
| VASP | r2scan+rvv10 (spin) | 500 | C2O4 | 14.759 | 18 | −50.96311 |  | 0.3321 |
| VASP | r2scan+rvv10 | 600 | C2O4 | 13.429 | 15 | −51.01568 | −0.078 | 0.0307 |
| VASP | r2scan+rvv10 | 600 | C2O4 | 13.429 | 60 | −51.01582 | −0.232 | 0.0301 |
| VASP | r2scan+rvv10 (spin) | 500 | Ba1O1 | 21.256 | 10 | −38.77653 |  | 0.0000 |
| VASP | r2scan+rvv10 | 600 | Ba1O1 | 21.052 | 8 | −38.77646 | −0.031 | 0.0000 |
| VASP | r2scan+rvv10 | 600 | Ba1O1 | 21.052 | 29 | −38.77855 | −0.047 | 0.0000 |
| VASP | r2scan+rvv10 (spin) | 500 | Mo8C4 | 12.430 | 12 | −254.32256 |  | 0.1760 |
| VASP | r2scan+rvv10 | 600 | Mo8C4 | 12.354 | 16 | −254.40264 | 0.033 | 0.0186 |
| VASP | r2scan+rvv10 (spin) | 500 | Mo8C4 | 12.354 | 39 | −254.32668 |  | 0.0854 |
| VASP | r2scan+rvv10 | 500 | Mo8C4 | 12.354 | 39 | −254.32668 |  | 0.0849 |
| VASP | r2scan+rvv10 | 600 | Mo8C4 | 12.354 | 63 | −254.41231 | −0.006 | 0.0599 |
